# A pull to the peak of the stress for F1-1: Zn3Ga8Co

Its self-consistent runs, the preliminary ones and those for corrections included. Energies and band edges depend on the cutoff and k-points, and different programs and functionals share no zero
| Program | Functional | Cutoff (eV) | Cell | Å³/atom | k-points | Energy (eV) | Pressure (GPa) | Largest force (eV/Å) |
| --- | --- | --- | --- | --- | --- | --- | --- | --- |
| Our DFT code | r2scan+rvv10 | 500 | Co1Zn3Ga8 | 15.728 | 27 | −45417.56017 | −0.004 | 0.0006 |
| Our DFT code | r2scan+rvv10 | 500 | Co1Zn3Ga8 | 15.728 | 59 | −45417.54694 | 0.011 | 0.0216 |
| Our DFT code | r2scan+rvv10 | 500 | Co1Zn3Ga8 | 15.741 | 59 | −45417.54830 | 0.009 | 0.0091 |
| Our DFT code | r2scan+rvv10 | 500 | Co1Zn3Ga8 | 15.810 | 50 | −45417.53938 | −0.498 | 0.0007 |
| Our DFT code | r2scan+rvv10 | 500 | Co1Zn3Ga8 | 16.035 | 50 | −45417.52628 | −1.620 | 0.0016 |
| Our DFT code | r2scan+rvv10 | 500 | Co1Zn3Ga8 | 15.793 | 50 | −45417.53949 | −0.409 | 0.0019 |
| Our DFT code | r2scan+rvv10 | 500 | Co1Zn3Ga8 | 15.795 | 50 | −45417.53949 | −0.418 | 0.0017 |
| Our DFT code | r2scan+rvv10 | 500 | Co1Zn3Ga8 | 15.946 | 50 | −45417.42564 | −1.386 | 0.0002 |
| Our DFT code | r2scan+rvv10 | 500 | Co1Zn3Ga8 | 15.991 | 50 | −45417.42618 | −1.611 | 0.0013 |
| Our DFT code | r2scan+rvv10 | 500 | Co1Zn3Ga8 | 16.231 | 50 | −45417.14644 | −2.631 | 0.0024 |
| Our DFT code | r2scan+rvv10 | 500 | Co1Zn3Ga8 | 16.195 | 50 | −45417.14675 | −2.447 | 0.0071 |
| Our DFT code | r2scan+rvv10 | 500 | Co1Zn3Ga8 | 16.373 | 50 | −45416.77814 | −2.763 | 0.0037 |
| Our DFT code | r2scan+rvv10 | 500 | Co1Zn3Ga8 | 16.528 | 50 | −45416.43549 | −2.699 | 0.0030 |
| Our DFT code | r2scan+rvv10 | 500 | Co1Zn3Ga8 | 16.518 | 50 | −45416.43554 | −2.649 | 0.0040 |
| Our DFT code | r2scan+rvv10 | 500 | Co1Zn3Ga8 | 16.287 | 50 | −45416.96688 | −2.679 | 0.0021 |
| Our DFT code | r2scan+rvv10 | 500 | Co1Zn3Ga8 | 16.318 | 50 | −45416.96717 | −2.835 | 0.0050 |
| Our DFT code | r2scan+rvv10 | 500 | Co1Zn3Ga8 | 16.449 | 50 | −45416.60909 | −2.753 | 0.0011 |
| Our DFT code | r2scan+rvv10 | 500 | Co1Zn3Ga8 | 16.433 | 50 | −45416.60916 | −2.679 | 0.0025 |
| Our DFT code | r2scan+rvv10 | 500 | Co1Zn3Ga8 | 16.257 | 50 | −45417.06069 | −2.664 | 0.0084 |
